# The linear electro-optic effect: Cs3K4Hg9Au2Cl27, polymorph F1

The nominal charges in Cs3K4Hg9Au2Cl27 are Cs +1, K +1, Hg +2, Au +1 and Cl -1.

## Ordering F1-1 (P1)

It stands for 51% of the polymorph at 300 K. Its modes are its own, so what follows isn't averaged with other orderings.

The modes are from r²SCAN+rVV10, and the response to a field from r²SCAN, in our DFT code.

A field changes the inverse of ε∞ by r times the field, which is the linear electro-optic effect. In a field too fast for the crystal to change its shape, r has two parts. The electrons' is −4d/n⁴ along a principal axis, from the second-harmonic tensor d that was calculated with the piezoelectricity. In pm/V, with the light's pairs xx, yy, zz, yz, xz and xy as rows and the field along x, y and z as columns, it is:

```
-0.014   0.046   0.024
 0.087  -0.111  -0.025
-0.029   0.057   0.108
-0.035  -0.020   0.051
 0.023  -0.034  -0.032
 0.050   0.084  -0.029
```

The ions' part comes from modes that both carry a dipole p and have a Raman tensor R. A field E moves the mode by p·E/ω², which changes ε∞ by 4πR/V times that. The dipoles and tensors are those calculated for the infrared and Raman spectra. Each mode gives the following to r₁₁, the largest entry of the whole, and to its own largest entry, in pm/V:

| cm⁻¹ | Symmetry | Size of p (e/√amu) | Size of R (Å²/√amu) | To r₁₁ | Its largest |
| --- | --- | --- | --- | --- | --- |
| 17.2 | A | 0.0643 | 0.188 | -0.6203 | 0.6203 |
| 19.8 | A | 0.0332 | 0.192 | 0.0473 | 0.1757 |
| 20.5 | A | 0.0439 | 0.177 | 0.0015 | 0.2138 |
| 20.8 | A | 0.0830 | 0.135 | 0.1821 | 0.2513 |
| 22.4 | A | 0.1025 | 0.201 | -0.2966 | 0.4943 |
| 24.8 | A | 0.0505 | 0.345 | -0.0066 | 0.3754 |
| 25.9 | A | 0.0936 | 0.159 | -0.0124 | 0.3455 |
| 27.0 | A | 0.1200 | 0.126 | 0.0614 | 0.3420 |
| 27.5 | A | 0.0254 | 0.394 | -0.1122 | 0.1560 |
| 28.0 | A | 0.0225 | 0.314 | 0.0074 | 0.0814 |
| 29.2 | A | 0.0541 | 0.328 | -0.0042 | 0.1844 |
| 31.5 | A | 0.0612 | 0.196 | 0.0139 | 0.2024 |
| 32.8 | A | 0.0767 | 0.463 | -0.0837 | 0.3517 |
| 33.4 | A | 0.1115 | 0.180 | -0.0590 | 0.1843 |
| 34.4 | A | 0.1214 | 0.179 | -0.0582 | 0.2624 |
| 35.4 | A | 0.0993 | 0.695 | 0.1205 | 0.5949 |
| 36.7 | A | 0.0647 | 0.237 | -0.0629 | 0.1259 |
| 37.3 | A | 0.1008 | 0.667 | 0.0114 | 0.6273 |
| 38.3 | A | 0.0846 | 0.067 | -0.0125 | 0.0348 |
| 39.0 | A | 0.0792 | 0.499 | 0.0416 | 0.3575 |
| 40.3 | A | 0.0983 | 0.375 | -0.0668 | 0.2923 |
| 40.5 | A | 0.1250 | 0.649 | 0.1359 | 0.4446 |
| 41.0 | A | 0.0308 | 0.769 | -0.0030 | 0.2373 |
| 42.3 | A | 0.1242 | 0.842 | 0.0425 | 0.6716 |
| 43.0 | A | 0.1183 | 0.608 | -0.0385 | 0.4416 |
| 44.1 | A | 0.1014 | 0.292 | -0.0016 | 0.2148 |
| 44.6 | A | 0.1300 | 0.503 | -0.1324 | 0.3244 |
| 45.4 | A | 0.2925 | 0.328 | 0.1307 | 0.4360 |
| 46.8 | A | 0.1201 | 0.447 | -0.1598 | 0.2675 |
| 47.9 | A | 0.0650 | 0.711 | 0.1471 | 0.2309 |
| 48.8 | A | 0.0565 | 0.536 | 0.0254 | 0.1298 |
| 49.5 | A | 0.0769 | 0.906 | -0.2214 | 0.3709 |
| 51.5 | A | 0.1657 | 0.562 | -0.2075 | 0.3535 |
| 52.1 | A | 0.0950 | 0.305 | -0.0237 | 0.1013 |
| 52.7 | A | 0.0350 | 0.788 | 0.0599 | 0.0844 |
| 54.0 | A | 0.1118 | 0.412 | 0.2371 | 0.2371 |
| 54.6 | A | 0.0394 | 0.516 | -0.0159 | 0.0708 |
| 56.4 | A | 0.1577 | 0.429 | -0.0496 | 0.2008 |
| 57.2 | A | 0.0876 | 0.415 | 0.0305 | 0.1089 |
| 58.8 | A | 0.1090 | 1.095 | 0.0489 | 0.4631 |
| 59.2 | A | 0.0100 | 0.581 | -0.0159 | 0.0159 |
| 60.8 | A | 0.1018 | 0.371 | -0.0212 | 0.0957 |
| 63.9 | A | 0.2045 | 0.740 | -0.0079 | 0.5079 |
| 64.8 | A | 0.0663 | 0.754 | -0.0185 | 0.1066 |
| 65.7 | A | 0.1788 | 0.653 | 0.0362 | 0.4520 |
| 66.9 | A | 0.0745 | 0.525 | 0.0038 | 0.1381 |
| 68.7 | A | 0.1143 | 0.749 | 0.0201 | 0.1793 |
| 70.0 | A | 0.1186 | 0.386 | 0.0117 | 0.1375 |
| 71.4 | A | 0.0464 | 0.581 | -0.0140 | 0.0681 |
| 75.1 | A | 0.2012 | 0.395 | -0.0874 | 0.1332 |
| 76.0 | A | 0.0710 | 0.476 | 0.0004 | 0.1046 |
| 77.2 | A | 0.2958 | 0.265 | 0.1003 | 0.2229 |
| 81.3 | A | 0.1188 | 0.658 | 0.0031 | 0.1198 |
| 83.5 | A | 0.1823 | 0.929 | -0.0013 | 0.3884 |
| 85.4 | A | 0.2216 | 0.684 | -0.0527 | 0.2039 |
| 86.5 | A | 0.1296 | 0.368 | -0.0419 | 0.0878 |
| 87.8 | A | 0.0278 | 0.986 | 0.0090 | 0.0462 |
| 87.9 | A | 0.1912 | 0.464 | -0.0559 | 0.1674 |
| 89.4 | A | 0.1477 | 0.429 | 0.0460 | 0.0735 |
| 91.4 | A | 0.1860 | 0.738 | -0.0574 | 0.1994 |
| 92.8 | A | 0.0577 | 0.607 | 0.0119 | 0.0591 |
| 93.7 | A | 0.2594 | 0.360 | -0.0085 | 0.1462 |
| 95.8 | A | 0.1879 | 0.545 | -0.0344 | 0.1352 |
| 96.0 | A | 0.1821 | 0.600 | 0.0011 | 0.1249 |
| 98.4 | A | 0.1376 | 0.745 | -0.0002 | 0.1366 |
| 99.4 | A | 0.1428 | 0.870 | -0.0136 | 0.1314 |
| 102.8 | A | 0.2861 | 0.647 | -0.1403 | 0.2263 |
| 103.1 | A | 0.3870 | 0.673 | 0.1859 | 0.3164 |
| 104.3 | A | 0.1181 | 0.679 | 0.0386 | 0.0842 |
| 104.9 | A | 0.1332 | 1.091 | -0.2119 | 0.2119 |
| 108.8 | A | 0.3833 | 0.555 | -0.0743 | 0.2549 |
| 109.4 | A | 0.1681 | 0.562 | 0.0550 | 0.1377 |
| 111.0 | A | 0.0988 | 0.823 | -0.0211 | 0.1123 |
| 111.8 | A | 0.3955 | 0.611 | 0.0373 | 0.2803 |
| 113.1 | A | 0.1443 | 0.637 | 0.0461 | 0.1161 |
| 115.2 | A | 0.2146 | 0.444 | -0.0176 | 0.0715 |
| 115.5 | A | 0.1323 | 1.249 | 0.0106 | 0.1649 |
| 116.7 | A | 0.1909 | 0.938 | -0.0858 | 0.0933 |
| 119.4 | A | 0.3992 | 0.887 | 0.0564 | 0.2788 |
| 121.5 | A | 0.2276 | 0.722 | -0.0002 | 0.1531 |
| 122.3 | A | 0.1148 | 0.802 | 0.0023 | 0.0615 |
| 123.8 | A | 0.3210 | 0.637 | -0.0079 | 0.1628 |
| 124.5 | A | 0.1948 | 0.617 | -0.0066 | 0.0985 |
| 127.6 | A | 0.2999 | 0.768 | -0.0098 | 0.1480 |
| 128.8 | A | 0.2103 | 0.600 | 0.0070 | 0.0770 |
| 129.9 | A | 0.1020 | 0.658 | 0.0076 | 0.0584 |
| 131.2 | A | 0.2078 | 0.230 | 0.0116 | 0.0208 |
| 132.0 | A | 0.2756 | 0.341 | 0.0180 | 0.0690 |
| 134.9 | A | 0.1943 | 0.244 | -0.0049 | 0.0417 |
| 136.7 | A | 0.1476 | 0.607 | 0.0203 | 0.0508 |
| 137.9 | A | 0.0636 | 0.386 | 0.0000 | 0.0175 |
| 138.1 | A | 0.0912 | 0.701 | -0.0072 | 0.0404 |
| 139.9 | A | 0.0866 | 0.417 | 0.0040 | 0.0207 |
| 142.5 | A | 0.1523 | 0.574 | -0.0012 | 0.0465 |
| 142.9 | A | 0.2675 | 0.540 | 0.0048 | 0.0726 |
| 144.1 | A | 0.1305 | 0.572 | 0.0034 | 0.0334 |
| 146.5 | A | 0.1282 | 0.946 | -0.0123 | 0.0531 |
| 149.3 | A | 0.2142 | 0.390 | 0.0126 | 0.0496 |
| 150.4 | A | 0.2154 | 0.192 | -0.0070 | 0.0205 |
| 153.2 | A | 0.0870 | 0.371 | -0.0012 | 0.0247 |
| 155.2 | A | 0.0642 | 0.477 | -0.0006 | 0.0110 |
| 157.0 | A | 0.0623 | 0.952 | 0.0010 | 0.0312 |
| 157.5 | A | 0.1528 | 0.414 | 0.0046 | 0.0338 |
| 161.0 | A | 0.1179 | 0.195 | -0.0062 | 0.0103 |
| 164.0 | A | 0.0729 | 0.218 | 0.0023 | 0.0059 |
| 166.0 | A | 0.0829 | 0.450 | 0.0079 | 0.0168 |
| 167.8 | A | 0.0958 | 0.477 | -0.0019 | 0.0241 |
| 169.8 | A | 0.2053 | 0.294 | -0.0134 | 0.0140 |
| 174.4 | A | 0.1993 | 0.166 | -0.0033 | 0.0118 |
| 178.4 | A | 0.0815 | 0.195 | 0.0000 | 0.0078 |
| 260.5 | A | 0.1345 | 2.459 | -0.0160 | 0.0749 |
| 270.3 | A | 0.0953 | 1.747 | 0.0273 | 0.0273 |
| 275.4 | A | 0.0384 | 0.589 | 0.0002 | 0.0034 |
| 278.1 | A | 0.0359 | 2.686 | 0.0119 | 0.0162 |
| 281.8 | A | 0.0287 | 7.172 | 0.0115 | 0.0376 |
| 296.8 | A | 0.0444 | 4.052 | 0.0335 | 0.0335 |
| 299.6 | A | 0.0096 | 0.931 | -0.0004 | 0.0016 |
| 305.2 | A | 0.0269 | 1.854 | -0.0058 | 0.0065 |
| 307.7 | A | 0.0898 | 10.441 | 0.1385 | 0.1385 |
| 312.3 | A | 0.0481 | 5.032 | -0.0156 | 0.0315 |
| 315.9 | A | 0.5238 | 1.805 | -0.1149 | 0.1149 |
| 316.2 | A | 0.1118 | 1.640 | 0.0169 | 0.0169 |
| 326.6 | A | 0.5403 | 0.241 | 0.0044 | 0.0123 |
| 328.3 | A | 0.1712 | 1.434 | -0.0254 | 0.0262 |
| 329.3 | A | 0.2689 | 0.661 | -0.0086 | 0.0205 |
| 331.7 | A | 0.2971 | 0.480 | -0.0075 | 0.0188 |
| 333.2 | A | 0.1927 | 0.417 | -0.0086 | 0.0113 |
| 335.4 | A | 0.2949 | 0.603 | 0.0044 | 0.0209 |
| 351.0 | A | 0.5113 | 1.318 | -0.0519 | 0.0638 |
| 355.4 | A | 0.2837 | 0.521 | 0.0136 | 0.0136 |
| 359.3 | A | 0.1822 | 0.151 | -0.0009 | 0.0031 |
| 364.1 | A | 0.1617 | 0.412 | -0.0034 | 0.0053 |

Together with the electrons' part, the tensor at zero strain is:

```
-1.200  -0.684   0.691
 0.609  -0.558  -0.607
 0.386   0.782   0.010
-0.807  -0.923   0.696
 0.617   0.444  -0.695
-0.313  -0.606  -0.097
```

So r₁₁ is -0.014 from the electrons plus -1.185 from the ions, or -1.200 pm/V. The bound on d gives an error of 0.002, an error of 0.346 Å² in each atom's Raman slopes 0.265, the tests of the frequencies 0.002 and the error of ε∞ 0.010, which is 0.265 in quadrature. A slow field also strains the crystal, which adds a part that isn't included. The light's frequency is taken as zero.

The error bars are numerical, and rounded up. They leave out the functional's own error, which is usually the larger, and all effects of temperature.

## Ordering F1-4 (P1)

It stands for 10% of the polymorph at 300 K. Its modes are its own, so what follows isn't averaged with other orderings.

The modes are from r²SCAN+rVV10, and the response to a field from r²SCAN, in our DFT code.

A field changes the inverse of ε∞ by r times the field, which is the linear electro-optic effect. In a field too fast for the crystal to change its shape, r has two parts. The electrons' is −4d/n⁴ along a principal axis, from the second-harmonic tensor d that was calculated with the piezoelectricity. In pm/V, with the light's pairs xx, yy, zz, yz, xz and xy as rows and the field along x, y and z as columns, it is:

```
-0.102   0.047   0.047
-0.028  -0.012  -0.058
-0.036   0.020  -0.046
-0.018  -0.056   0.020
 0.049  -0.016  -0.033
 0.050  -0.024  -0.016
```

The ions' part comes from modes that both carry a dipole p and have a Raman tensor R. A field E moves the mode by p·E/ω², which changes ε∞ by 4πR/V times that. The dipoles and tensors are those calculated for the infrared and Raman spectra. Each mode gives the following to r₁₁, the largest entry of the whole, and to its own largest entry, in pm/V:

| cm⁻¹ | Symmetry | Size of p (e/√amu) | Size of R (Å²/√amu) | To r₁₁ | Its largest |
| --- | --- | --- | --- | --- | --- |
| 16.6 | A | 0.0446 | 0.306 | -0.7981 | 0.7981 |
| 19.5 | A | 0.0493 | 0.138 | 0.1598 | 0.1598 |
| 19.9 | A | 0.0610 | 0.370 | -0.0792 | 0.6835 |
| 22.4 | A | 0.0717 | 0.165 | 0.0102 | 0.3294 |
| 23.0 | A | 0.0292 | 0.177 | 0.0887 | 0.1428 |
| 24.0 | A | 0.1084 | 0.149 | -0.1486 | 0.2903 |
| 24.6 | A | 0.0329 | 0.529 | 0.0032 | 0.3105 |
| 25.5 | A | 0.1101 | 0.217 | 0.0351 | 0.4734 |
| 26.2 | A | 0.0417 | 0.145 | -0.0218 | 0.1394 |
| 26.8 | A | 0.0344 | 0.145 | 0.0266 | 0.0803 |
| 29.2 | A | 0.0421 | 0.088 | -0.0001 | 0.0703 |
| 29.8 | A | 0.0409 | 0.288 | -0.0334 | 0.1267 |
| 31.2 | A | 0.0545 | 0.511 | -0.1096 | 0.3276 |
| 33.5 | A | 0.1145 | 0.217 | -0.0090 | 0.2330 |
| 34.1 | A | 0.0222 | 0.762 | -0.0494 | 0.1272 |
| 35.5 | A | 0.0716 | 0.361 | 0.1093 | 0.1816 |
| 35.7 | A | 0.1559 | 0.449 | -0.1658 | 0.6116 |
| 36.4 | A | 0.1017 | 0.506 | 0.1511 | 0.3601 |
| 36.5 | A | 0.1281 | 0.076 | 0.0205 | 0.0750 |
| 37.8 | A | 0.1183 | 0.376 | -0.0876 | 0.3212 |
| 39.4 | A | 0.1170 | 0.603 | -0.1059 | 0.4488 |
| 40.7 | A | 0.0758 | 0.443 | 0.0086 | 0.2726 |
| 41.0 | A | 0.0568 | 0.479 | -0.0136 | 0.2123 |
| 41.8 | A | 0.1226 | 0.719 | 0.0372 | 0.7948 |
| 42.1 | A | 0.0630 | 1.071 | 0.0299 | 0.5505 |
| 44.0 | A | 0.0835 | 0.394 | 0.0916 | 0.1734 |
| 45.0 | A | 0.0620 | 0.261 | -0.0351 | 0.0857 |
| 46.1 | A | 0.1288 | 0.495 | -0.0064 | 0.2991 |
| 46.4 | A | 0.2101 | 0.463 | -0.3354 | 0.6154 |
| 47.4 | A | 0.1523 | 0.678 | 0.3103 | 0.5540 |
| 47.4 | A | 0.0488 | 0.413 | -0.1066 | 0.1066 |
| 49.4 | A | 0.1262 | 0.458 | -0.1749 | 0.2044 |
| 51.0 | A | 0.1217 | 0.728 | -0.0295 | 0.3988 |
| 52.5 | A | 0.0435 | 0.314 | -0.0241 | 0.0389 |
| 52.8 | A | 0.1376 | 0.462 | 0.1465 | 0.1709 |
| 54.3 | A | 0.0258 | 1.198 | -0.0711 | 0.1189 |
| 54.7 | A | 0.1550 | 0.575 | -0.1112 | 0.2687 |
| 55.9 | A | 0.1083 | 0.313 | 0.0103 | 0.1483 |
| 57.3 | A | 0.1846 | 0.255 | 0.0483 | 0.1607 |
| 58.4 | A | 0.1093 | 0.422 | 0.0028 | 0.1790 |
| 59.1 | A | 0.0867 | 0.617 | -0.0007 | 0.1865 |
| 61.4 | A | 0.1816 | 0.320 | 0.0080 | 0.1652 |
| 63.3 | A | 0.1262 | 0.596 | -0.0496 | 0.2307 |
| 64.9 | A | 0.1230 | 0.811 | -0.0270 | 0.2843 |
| 66.7 | A | 0.0822 | 0.881 | 0.1676 | 0.1676 |
| 67.3 | A | 0.1763 | 0.727 | -0.0487 | 0.4884 |
| 69.5 | A | 0.1347 | 0.526 | -0.1046 | 0.1756 |
| 70.6 | A | 0.0349 | 0.632 | -0.0037 | 0.0457 |
| 70.9 | A | 0.1021 | 0.510 | -0.0042 | 0.1827 |
| 74.2 | A | 0.0591 | 0.530 | -0.0067 | 0.1099 |
| 75.5 | A | 0.1403 | 0.654 | 0.0102 | 0.1949 |
| 76.5 | A | 0.0931 | 0.303 | 0.0445 | 0.0546 |
| 77.9 | A | 0.1236 | 0.457 | 0.0659 | 0.1286 |
| 80.8 | A | 0.0718 | 0.936 | 0.0131 | 0.1401 |
| 81.7 | A | 0.4072 | 0.399 | -0.0928 | 0.2955 |
| 83.5 | A | 0.1235 | 0.496 | 0.0801 | 0.1215 |
| 85.8 | A | 0.1390 | 0.622 | -0.0067 | 0.1460 |
| 86.3 | A | 0.1598 | 0.594 | -0.1241 | 0.1369 |
| 90.6 | A | 0.2157 | 0.452 | 0.0173 | 0.1737 |
| 91.5 | A | 0.0429 | 0.734 | 0.0005 | 0.0486 |
| 92.2 | A | 0.1723 | 0.589 | 0.0515 | 0.1410 |
| 93.3 | A | 0.2044 | 0.549 | 0.0242 | 0.1454 |
| 94.5 | A | 0.0857 | 0.432 | 0.0453 | 0.0453 |
| 95.3 | A | 0.2673 | 0.817 | -0.0820 | 0.2649 |
| 96.7 | A | 0.2659 | 0.567 | -0.0141 | 0.1940 |
| 98.9 | A | 0.1410 | 1.127 | -0.0945 | 0.2049 |
| 100.2 | A | 0.2355 | 0.419 | 0.0533 | 0.1383 |
| 103.0 | A | 0.1365 | 0.738 | 0.0631 | 0.1310 |
| 104.6 | A | 0.1915 | 0.446 | 0.0015 | 0.0938 |
| 105.1 | A | 0.1469 | 0.637 | -0.0816 | 0.0891 |
| 107.4 | A | 0.1397 | 0.649 | -0.0105 | 0.1179 |
| 109.0 | A | 0.2305 | 0.929 | -0.0398 | 0.2521 |
| 109.7 | A | 0.1679 | 0.126 | 0.0061 | 0.0153 |
| 111.6 | A | 0.2183 | 0.382 | 0.0088 | 0.0744 |
| 112.6 | A | 0.2248 | 0.957 | 0.0924 | 0.2422 |
| 115.0 | A | 0.5786 | 0.627 | -0.0735 | 0.4320 |
| 116.5 | A | 0.1940 | 1.599 | 0.0513 | 0.2402 |
| 118.6 | A | 0.2776 | 0.654 | 0.0691 | 0.1394 |
| 119.0 | A | 0.2208 | 0.537 | 0.0128 | 0.0616 |
| 120.4 | A | 0.2720 | 0.198 | -0.0014 | 0.0701 |
| 120.9 | A | 0.1711 | 0.780 | -0.0029 | 0.1047 |
| 123.5 | A | 0.2011 | 0.898 | 0.0163 | 0.1538 |
| 124.0 | A | 0.2557 | 0.648 | 0.0159 | 0.1504 |
| 126.2 | A | 0.3087 | 0.668 | -0.0122 | 0.1694 |
| 128.7 | A | 0.2657 | 0.385 | -0.0053 | 0.0577 |
| 130.0 | A | 0.1604 | 0.418 | 0.0001 | 0.0684 |
| 132.0 | A | 0.1800 | 0.550 | 0.0337 | 0.0785 |
| 133.2 | A | 0.1033 | 0.437 | 0.0000 | 0.0375 |
| 135.5 | A | 0.1019 | 0.656 | -0.0178 | 0.0355 |
| 136.3 | A | 0.1567 | 0.720 | 0.0057 | 0.0571 |
| 137.5 | A | 0.0989 | 0.790 | 0.0046 | 0.0567 |
| 138.9 | A | 0.1591 | 0.325 | -0.0068 | 0.0258 |
| 140.0 | A | 0.0646 | 0.405 | 0.0059 | 0.0126 |
| 141.5 | A | 0.3825 | 0.632 | -0.0591 | 0.1190 |
| 141.9 | A | 0.1795 | 0.254 | -0.0126 | 0.0182 |
| 143.2 | A | 0.1975 | 0.268 | -0.0015 | 0.0286 |
| 144.9 | A | 0.0703 | 0.688 | 0.0006 | 0.0387 |
| 147.5 | A | 0.1286 | 0.961 | -0.0213 | 0.0504 |
| 149.7 | A | 0.1595 | 0.507 | 0.0085 | 0.0380 |
| 150.0 | A | 0.0292 | 0.966 | -0.0056 | 0.0095 |
| 155.6 | A | 0.1186 | 0.322 | -0.0013 | 0.0347 |
| 157.2 | A | 0.0846 | 0.586 | -0.0020 | 0.0193 |
| 157.4 | A | 0.0661 | 0.553 | 0.0018 | 0.0128 |
| 160.5 | A | 0.1005 | 0.435 | 0.0020 | 0.0157 |
| 163.6 | A | 0.1813 | 0.286 | 0.0002 | 0.0423 |
| 166.2 | A | 0.1189 | 0.364 | -0.0023 | 0.0180 |
| 168.9 | A | 0.0520 | 0.439 | -0.0036 | 0.0113 |
| 171.4 | A | 0.1329 | 0.266 | 0.0001 | 0.0160 |
| 174.8 | A | 0.1470 | 0.374 | -0.0037 | 0.0214 |
| 180.1 | A | 0.1395 | 0.222 | 0.0009 | 0.0152 |
| 264.6 | A | 0.1399 | 1.057 | -0.0102 | 0.0284 |
| 270.2 | A | 0.0615 | 1.390 | 0.0168 | 0.0168 |
| 275.2 | A | 0.0387 | 3.089 | -0.0025 | 0.0254 |
| 279.2 | A | 0.0328 | 5.561 | 0.0359 | 0.0359 |
| 288.0 | A | 0.0396 | 3.802 | -0.0114 | 0.0278 |
| 295.9 | A | 0.0338 | 1.679 | 0.0109 | 0.0109 |
| 298.5 | A | 0.0189 | 1.819 | 0.0051 | 0.0051 |
| 302.1 | A | 0.0518 | 2.662 | -0.0174 | 0.0174 |
| 306.3 | A | 0.0170 | 12.680 | 0.0355 | 0.0355 |
| 313.3 | A | 0.0355 | 1.576 | -0.0052 | 0.0052 |
| 317.3 | A | 0.0353 | 1.450 | -0.0009 | 0.0078 |
| 321.0 | A | 0.6682 | 0.488 | -0.0345 | 0.0345 |
| 326.8 | A | 0.2694 | 0.443 | 0.0138 | 0.0138 |
| 328.3 | A | 0.0376 | 0.458 | 0.0010 | 0.0022 |
| 331.6 | A | 0.3549 | 0.267 | 0.0041 | 0.0087 |
| 332.1 | A | 0.2412 | 0.756 | -0.0302 | 0.0302 |
| 335.5 | A | 0.3108 | 0.156 | 0.0025 | 0.0037 |
| 339.5 | A | 0.3655 | 0.589 | 0.0029 | 0.0283 |
| 350.5 | A | 0.5787 | 0.789 | -0.0324 | 0.0443 |
| 354.4 | A | 0.0603 | 1.268 | 0.0029 | 0.0072 |
| 356.3 | A | 0.1129 | 0.582 | -0.0009 | 0.0053 |
| 360.5 | A | 0.1243 | 0.399 | -0.0011 | 0.0048 |

Together with the electrons' part, the tensor at zero strain is:

```
-1.385  -0.031   0.626
-0.261  -0.066  -0.750
 0.471   0.502  -0.454
-0.381  -0.655  -0.075
 0.532  -0.001  -0.279
-0.517  -0.776   0.285
```

So r₁₁ is -0.102 from the electrons plus -1.283 from the ions, or -1.385 pm/V. The bound on d gives an error of 0.002, an error of 0.302 Å² in each atom's Raman slopes 0.214, the tests of the frequencies 0.001 and the error of ε∞ 0.011, which is 0.214 in quadrature. A slow field also strains the crystal, which adds a part that isn't included. The light's frequency is taken as zero.

The error bars are numerical, and rounded up. They leave out the functional's own error, which is usually the larger, and all effects of temperature.
